# Powder patterns and thermal motion: Cs16ScGaFeCoH28, polymorph S57

DFT here is VASP in r²SCAN+rVV10.

The nominal charges in Cs16ScGaFeCoH28 are Cs +1, Sc +3, Ga +3, Fe +3, Co +3 and H -1.

Conventional cell of polymorph S57 in DFT, without thermal expansion
| Space group | a (Å) | b | c | α (°) | β | γ |
| --- | --- | --- | --- | --- | --- | --- |
| P1 | 9.760 | 11.188 | 11.294 | 63.7 | 81.9 | 84.6 |

Its highest X-ray peaks from 2θ = 3.1° to 70°, simulated for a wavelength of 1.5406 Å and lines 0.12° wide, each given by the reflection that adds the most at its top, and how far the learned potential's own cell would shift that
| h k l | d (Å) | 2θ (°) | Peak's height (highest = 100) | Shift in 2θ (°) |
| --- | --- | --- | --- | --- |
| 2 2 2 | 3.639 | 24.44 | 62 | 0.02 |
| 0 2 3 | 3.609 | 24.65 | 89 | 0.08 |
| 1 3 1 | 3.542 | 25.12 | 100 | −0.02 |
| 2 −2 0 | 3.416 | 26.07 | 65 | 0.08 |
| 2 0 −2 | 3.306 | 26.95 | 54 | −0.02 |
| 3 1 1 | 3.184 | 28.00 | 59 | 0.00 |

Mean square displacements in S57 at 300 K, in the learned potential (Å²)
| H | Sc | Fe | Co | Ga | Cs |
| --- | --- | --- | --- | --- | --- |
| 0.0608 | 0.0206 | 0.0260 | 0.0267 | 0.0380 | 0.0417 |

Limits and warnings
Texture, absorption, anomalous scattering and diffuse scattering are left out.
No thermal expansion could be calculated for S57, so its cell is the static one, and a warm sample's lines would shift.
The neutron pattern is the nuclei's alone, with no magnetic lines.
In S57 44% of the rms force at 300 K isn't harmonic, so its values at that temperature and above are rough.
For Cs in S57 44% of the rms force isn't harmonic at 100 K, so that element's motion is rough from there.
No separate long-range electric term is added to the phonons, so the splitting of longitudinal from transverse optical modes is missing at Γ and rough near it.
Ordinary hydrogen gives neutrons a large incoherent background, and the deuteride's strengths would differ.
Fluorescence from Co and Fe would raise the background at this wavelength (copper Kα₁).
